# Local structure and the atoms' vibrations: Rb3Er2Cl3O12, polymorph S1

The nominal charges in Rb3Er2Cl3O12 are Rb +1, Er +3, Cl +5 and O -2.

Local structure and the atoms' vibrations of polymorph S1: near contacts, from the learned potential's harmonic phonons
| Pair | Contacts in the primitive cell | Mean length (Å) | Static variance (Å²) | Thermal σ² at 20 K (Å²) | At 300 K | Range of lengths (Å) | Range of σ² at 300 K |
| --- | --- | --- | --- | --- | --- | --- | --- |
| O–O from 1.21 Å | 8 | 1.207 | 0.0000 | 0.0013 | 0.0013 | 1.206 to 1.208 | 0.0013 to 0.0013 |
| O–O from 1.51 Å | 2 | 1.507 | 0.0000 | 0.0025 | 0.0026 | 1.507 to 1.508 | 0.0026 to 0.0026 |
| Rb–O | 4 | 2.775 | 0.0004 | 0.0049 | 0.0149 | 2.751 to 2.798 | 0.0144 to 0.0159 |
| Er–O | 24 | 2.322 | 0.0168 | 0.0036 | 0.0071 | 2.155 to 2.608 | 0.0038 to 0.0180 |
| Rb–Cl | 28 | 3.170 | 0.0030 | 0.0048 | 0.0174 | 3.115 to 3.348 | 0.0128 to 0.0412 |
| Er–Cl | 4 | 2.771 | 0.0016 | 0.0032 | 0.0084 | 2.728 to 2.822 | 0.0068 to 0.0100 |

The atoms' vibrations in S1, where β is the reduced partition function ratio for a nominal isotope one unit heavier than the element's mean mass
| Element | Kinetic energy at 300 K (meV) | Mean force constant (N/m) | 1000 ln β per mass unit at 300 K | At 600 K |
| --- | --- | --- | --- | --- |
| O | 55.07 | 324 | 37.08 | 12.29 |
| Cl | 40.54 | 50 | 1.87 | 0.47 |
| Rb | 39.43 | 45 | 0.29 | 0.07 |
| Er | 40.58 | 245 | 0.41 | 0.11 |

Limits and warnings
The motion is harmonic, so the peaks are symmetric. These values have no error bar of their own.
The potential has no spins, so magnetic order, its heat capacity and its coupling to the lattice are left out.
In S1 95% of the rms force at 100 K isn't harmonic, so its values at that temperature and above are rough.
No separate long-range electric term is added to the phonons, so the splitting of longitudinal from transverse optical modes is missing at Γ and rough near it.

Wall time and hardware
The phonons, the pair distributions and the neutron spectra together, in the learned potential, for S1 (40 atoms in the cell): 55 s on one H100 and 20 CPU cores, both shared with up to five other calculations.
